# Charges and bonding: Co12PbO19, polymorph S6

The nominal charges in Co12PbO19 are Co +3, Pb +2 and O -2.

Charges and bonding of Co12PbO19 in polymorph S6
Structure: S6 (P1), 64 atoms
Spins at the start: parallel, the lowest order found in this cell; U − J: Co 2.3 eV, as calculated in VASP for this composition, chosen within the range tried to match HSE06's moment
Moments at the end in S6 (P1), which didn't keep to the start (μB; no other start was run): O +0.38; Co +0.45, +2.40, +2.37, +2.36, +0.26, +2.68, +2.36, +1.82, +0.07, +2.81
No gap as relaxed, with no U and the relaxation's own spin order: S6 (P1)
Method: Bader basins of the density in r²SCAN+U with rVV10, by critic2

Bader charges (e) and basin volumes (Å³), as each element's mean (± is the change with lighter settings, and at least 0.01)
Co: +1.53 ± 0.01, nominal charge +3, volume 7.6, sites from +1.40 to +1.69
Pb: +1.52 ± 0.01, nominal charge +2, volume 18.4, sites from +1.43 to +1.60
O: -1.04 ± 0.01, nominal charge -2, volume 10.1, sites from -1.10 to -0.88
Nominal charges are assumed with the formula, for every polymorph alike, and need not be this structure's oxidation states

Hirshfeld charges (e), as each element's mean
Co +0.29, Pb +0.60, O -0.22

Least density on the line between neighbours (e/Å³), as a mean, with their mean distance and the ELF there
Co–O: 0.72 at 1.89 Å, ELF 0.16
Co–Co: 0.29 at 2.49 Å, ELF 0.07
Pb–O: 0.25 at 2.63 Å, ELF 0.14
Co–Pb: 0.10 at 3.24 Å, ELF 0.08

Range of the smooth density's electrostatic energy at the nuclei, among each element's sites (eV; not core levels: no exchange, correlation or one-centre terms)
Co 2.52, Pb 0.48, O 0.74

Moments of 0.1 μB or more, in spheres (radii O 0.78 Å, Co 0.78 Å; the spin outside is missed, so projected moments can be larger)
Co +0.45, +2.40, +2.37, +2.36, +0.26, +2.68, +2.36, +1.82, +2.81; O +0.16, +0.35, +0.18, +0.16, +0.16, +0.38, +0.14

Wall time and hardware
r²SCAN+rVV10+U, self-consistent (for the charges), in VASP at 600 eV, 64 atoms of S6 (P1), 50 k-points, 405 bands: 17061 s on 60 CPU cores (AMD EPYC)
r²SCAN+rVV10+U, ELF of converged orbitals (for the charges), in VASP at 600 eV, 64 atoms of S6 (P1), 50 k-points, 405 bands: 90 s on 60 CPU cores (AMD EPYC)
r²SCAN+U, self-consistent (for the charges' error bars), in VASP at 500 eV, 64 atoms of S6 (P1), 4 k-points, 402 bands: 2847 s on 16 CPU cores (AMD EPYC)
Bader basins in critic2, 64 atoms of S6 (P1), grid 96×96×384: 7.6 s with 16 CPU threads (AMD EPYC)
Hirshfeld charges in critic2, 64 atoms of S6 (P1), grid 96×96×384: 16.8 s with 16 CPU threads (AMD EPYC)
